# Thermal expansion and heat capacity: K3AgSe2O6, polymorph F3

The nominal charges in K3AgSe2O6 are K +1, Ag +1, Se +4 and O -2.

Thermal expansion and heat capacity of polymorph F3, from harmonic phonons in the learned potential
Polymorph F3's values are those of ordering F3-1 (C2/c, 24 atoms) alone. It stands for 100% of the weight at 300 K, which is its own and that of any other orderings that weren't calculated and are assigned to it. It is periodic, so disorder among the sites isn't included.
| At 300 K | Value | Error bar | The bar covers |
| --- | --- | --- | --- |
| Volume expansion, first order (10⁻⁶/K) | 59.7 | ±39.7 | supercell, mesh and strain; the two theories; the potential against DFT |
| Volume expansion, quasi-harmonic over volume (10⁻⁶/K) | 95.8 | ±47.0 | the two theories; the fit's range; the potential against DFT |
| Grüneisen parameter, αBV/Cv | 0.71 | ±0.47 | supercell, mesh and strain; the two theories; the potential against DFT |
| Cp (J/(K mol of atoms)) | 21.09 | ±0.42 | supercell, mesh and strain; the expansion's bar |
| Vibrational entropy (J/(K mol of atoms)) | 29.33 | ±0.13 | supercell, mesh and strain; the potential against DFT |
| Static bulk modulus (GPa) | 23.2 | ±0.2 | supercell, mesh and strain; the potential against DFT |
| Bulk modulus, quasi-harmonic over volume (GPa) | 18.4 | ±3.7 | the fit's range; the potential against DFT |
| Cp (J/(g K)) | 0.528 | ±0.011 | supercell, mesh and strain; the expansion's bar |
| Debye temperature of the hot limit, from the mean square frequency (K) | 697 | not calculated | nothing |

Linear expansion of F3 at 300 K, to first order (10⁻⁶/K)
| Run | Along a | Along b | Along c | Least principal value | Middle | Greatest |
| --- | --- | --- | --- | --- | --- | --- |
| Main | −2.5 | −15.5 | 63.8 | −15.5 | −9.5 | 84.7 |
| Repeated with other settings | 9.0 | 0.2 | 53.7 | −0.6 | 0.2 | 76.6 |

Against temperature
| T (K) | Volume expansion, first order (10⁻⁶/K) | Volume expansion, quasi-harmonic over volume (10⁻⁶/K) | Cp, first order (J/(g K)) | Bulk modulus, quasi-harmonic over volume (GPa) |
| --- | --- | --- | --- | --- |
| 100 | 38.7 | 56.8 | 0.319 | 21.3 |
| 200 | 54.8 | 81.4 | 0.456 | 19.9 |
| 300 | 59.7 | 95.8 | 0.528 | 18.4 |
| 400 | 61.8 | 109.8 | 0.572 | 16.8 |

Sources of the error bar on the first-order volume expansion of F3, added in quadrature
| Source | Arithmetic | Change (10⁻⁶/K) |
| --- | --- | --- |
| supercell, mesh and strain | 76.23 − 59.71 | 16.52 |
| the two theories | 95.81 − 59.71 | 36.10 |
| the potential against DFT | 59.71 × (0.99²/0.98 − 1) | 0.01 |

Limits and warnings
No bar covers anharmonicity beyond the quasi-harmonic level or the functional's error. The test against DFT enters only as overall ratios of the forces in a fixed cell, and strains nothing, so the potential's error can be far over these bars, most of all in the bulk modulus.
Even at 100 K the two routes give 38.7 and 56.8 × 10⁻⁶/K for F3, so their difference may be partly numerical.
In F3 43% of the rms force at 600 K isn't harmonic, so its values at that temperature and above are rough.
For Ag in F3 48% of the rms force isn't harmonic at 300 K, so that element's motion is rough from there.
No separate long-range electric term is added to the phonons, so the splitting of longitudinal from transverse optical modes is missing at Γ and rough near it.
Values above room temperature assume that the phase survives.

Wall time and hardware
The relaxation and the phonons at rest, under strain and at each volume, with their tests, in the learned potential, for F3 (24 atoms in the cell): 13 s on one H100 and 20 CPU cores, both shared with up to five other calculations.


The route over volume fits a parabola to the phonons' free energy and entropy. On the same volumes, other polynomials give:
| T (K) | Fit | Volume expansion (10⁻⁶/K) | Bulk modulus (GPa) |
| --- | --- | --- | --- |
| 400 | Parabola, as above | 109.8 | 16.8 |
| 400 | Cubic | 95.7 | 21.2 |
| 400 | Quartic | 65.6 | 28.5 |
So these quasi-harmonic values hang on the fit's order, which no bar covers. The higher orders also follow the noise more, so they
  don't replace the parabola's.